# HSE06 under pressure for S2: SbWS4F

Its self-consistent runs, the preliminary ones and those for corrections included. Energies and band edges depend on the cutoff and k-points, and different programs and functionals share no zero. A gap that is reported also takes in k-points off these meshes
| Program | Functional | Cutoff (eV) | Cell | Å³/atom | k-points | Energy (eV) | Band edges on its mesh (eV) | Pressure (GPa) | Largest force (eV/Å) |
| --- | --- | --- | --- | --- | --- | --- | --- | --- | --- |
| Our DFT code | r2scan+rvv10 | 500 | W6Sb6S24F6 | 21.613 | 26 | −127952.15783 | 6.6389 8.4087 | 0.094 | 0.0019 |
| Our DFT code | r2scan+rvv10 | 500 | W6Sb6S24F6 | 21.830 | 26 | −127952.13211 | 6.5149 8.2045 | −0.401 | 0.0018 |
| Our DFT code | r2scan+rvv10 | 500 | W6Sb6S24F6 | 21.830 | 26 | −127952.13050 | 6.5142 8.1979 | −0.399 | 0.0020 |
| Our DFT code | r2scan+rvv10 | 500 | W6Sb6S24F6 | 21.830 | 26 | −127952.15371 | 6.5040 8.2864 | −0.033 | 0.0019 |
| Our DFT code | r2scan+rvv10 | 500 | W6Sb6S24F6 | 21.613 | 26 | −127952.15537 | 6.6445 8.4075 | 0.099 | 0.0019 |
| Our DFT code | r2scan+rvv10 | 500 | W6Sb6S24F6 | 21.613 | 26 | −127952.15375 | 6.6349 8.4084 | 0.089 | 0.0012 |
| Our DFT code | r2scan+rvv10 | 500 | W6Sb6S24F6 | 21.613 | 26 | −127952.13294 | 6.6426 8.4045 | 0.135 | 0.0025 |
| Our DFT code | r2scan+rvv10 | 500 | W6Sb6S24F6 | 21.185 | 26 | −127952.12375 | 6.9066 8.6947 | 0.563 | 0.0025 |
| Our DFT code | r2scan+rvv10 | 500 | W6Sb6S24F6 | 22.049 | 26 | −127952.14202 | 6.3763 8.1271 | −0.310 | 0.0018 |
| Our DFT code | hse06 | 500 | W6Sb6S24F6 | 21.613 | 4 | −127774.45910 | 6.3044 8.5945 |  |  |
| Our DFT code | r2scan+rvv10 | 500 | W6Sb6S24F6 | 21.185 | 7 | −127952.12481 | 6.8956 8.6945 |  |  |
| Our DFT code | r2scan+rvv10 | 500 | W6Sb6S24F6 | 21.613 | 7 | −127952.15853 | 6.6291 8.4085 |  |  |
| Our DFT code | r2scan+rvv10 | 500 | W6Sb6S24F6 | 22.049 | 7 | −127952.14251 | 6.3678 8.1269 |  |  |
| Our DFT code | hse06 | 500 | W6Sb6S24F6 | 21.185 | 4 | −127774.28063 | 6.5656 8.8911 |  |  |
| Our DFT code | hse06 | 500 | W6Sb6S24F6 | 21.613 | 4 | −127774.48120 | 6.3043 8.6055 |  |  |
| Our DFT code | hse06 | 500 | W6Sb6S24F6 | 22.049 | 4 | −127774.63392 | 6.0520 8.3244 |  |  |
